# Thermal expansion and heat capacity: Al3Co2Cu9B2P2Cl36, polymorph S399

The nominal charges in Al3Co2Cu9B2P2Cl36 are Al +3, Co +3, Cu +1, B +3, P +3 and Cl -1.

The phonons here are calculated in the learned interatomic potential that was used for the structure search.

## Polymorph S399

The structure (P1, 54 atoms) was taken from DFT and relaxed again in the learned potential, since phonons need a structure at rest in the forces that are used. Its volume went from 23.635 to 24.454 Å³ per atom, a change of 3.5%, and the furthest that an atom moved within the cell was 0.322 Å. The conventional cell is then a = 11.531, b = 11.726 and c = 11.993 Å, with α = 67.5°, β = 65.5° and γ = 68.3°.

The force constants come from moving each of the 54 atoms of the primitive cell by ±0.02 Å along three axes, in a supercell of 324 atoms whose shortest repeat is 19.8 Å. On a mesh of 6×6×6 wave vectors, which avoids Γ, the frequencies reach 29.31 THz and average 6.19 THz. As interpolated, the lowest is imaginary, at 0.19i THz, and the 0.04% of the modes that are imaginary or under 0.1 THz are left out of every sum.

The softest interpolated modes were calculated again in supercells that hold their wave vectors, which are given in the conventional cell's reciprocal axes.

| q | Atoms in the supercell | Lowest mode as interpolated (THz) | Calculated directly (THz) |
| --- | --- | --- | --- |
| (−1/12, 1/4, −1/12) | 648 | 0.20i | 0.34 |
| (0, 1/2, 0) | 108 | 0.20i | 0.43 |

The harmonic modes give the following.

| T (K) | Heat capacity at a fixed cell (J/(K mol of atoms)) | Vibrational entropy (J/(K mol of atoms)) |
| --- | --- | --- |
| 50 | 9.50 | 7.47 |
| 100 | 15.02 | 15.94 |
| 150 | 18.16 | 22.68 |
| 200 | 20.09 | 28.19 |
| 250 | 21.33 | 32.82 |
| 300 | 22.18 | 36.79 |
| 350 | 22.77 | 40.25 |
| 400 | 23.20 | 43.32 |
| 450 | 23.51 | 46.07 |
| 500 | 23.75 | 48.56 |
| 600 | 24.08 | 52.93 |
| 700 | 24.29 | 56.66 |
| 800 | 24.44 | 59.91 |
| 900 | 24.54 | 62.79 |
| 1000 | 24.61 | 65.38 |

As a test, six supercells were drawn from the harmonic phonons' own distribution of displacements, with zero-point motion. This is the rms force that the harmonic constants miss in them, as a share of the whole, at the first of 100, 300 and 600 K where it passes 40%. A large share need not shift an element's mean frequency much.

| T (K) | All atoms of S399 | B | Al | P | Cl | Co | Cu |
| --- | --- | --- | --- | --- | --- | --- | --- |
| 300 | 62% | 28% | 25% | 29% | 64% | 35% | 87% |

Polymorph S399's thermal expansion couldn't be calculated. To first order, warming to 300 K would strain it by 1.5% in the mean and 3.3% along one direction, and that theory is used only up to 1.7% and 3%. On the 6×6×6 mesh that gives the expansion, which can miss softer modes between its points, its lowest interpolated branch reaches 0.19i THz, and so soft a branch can make the strains from warming far too large. For these phonons DFT's structure of S399 was relaxed afresh in the learned potential, which changed it by 3.5% in volume and up to 0.32 Å in an atom's place. The phonons are those of the result, which can differ from the search's structure too. With the force constants interpolated between the supercell's own wave vectors, S399 has imaginary modes down to 0.20i THz, which are left out of any sum that meets them. At q = (0, 1/2, 0) in the conventional cell's reciprocal axes, interpolation gives 0.20i THz, and a supercell that holds that wave vector gives 0.43 THz. So that mode is an artefact of the interpolation. The potential has no spins, so magnetic order, its heat capacity and its coupling to the lattice are left out. In S399 62% of the rms force at 300 K isn't harmonic, so its values at that temperature and above are rough. No separate long-range electric term is added to the phonons, so the splitting of longitudinal from transverse optical modes is missing at Γ and rough near it. Values above room temperature assume that the phase survives.
